# A swap for S6: K2Tl2Ag2Sn9Au3Cl27

Its self-consistent runs, the preliminary ones and those for corrections included. Energies and band edges depend on the cutoff and k-points, and different programs and functionals share no zero. A gap that is reported also takes in k-points off these meshes
| Program | Functional | Cutoff (eV) | Cell | Å³/atom | k-points | Energy (eV) | Band edges on its mesh (eV) | Pressure (GPa) | Largest force (eV/Å) |
| --- | --- | --- | --- | --- | --- | --- | --- | --- | --- |
| Our DFT code | r2scan+rvv10 | 500 | K2Tl2Ag2Au3Sn9Cl27 | 28.927 | 7 | −164297.02810 | 3.6815 6.0158 | −0.018 | 0.0423 |
| Our DFT code | r2scan+rvv10 | 500 | K2Tl2Ag2Au3Sn9Cl27 | 28.993 | 7 | −164297.03400 | 3.6487 5.9998 | −0.000 | 0.0006 |
| Our DFT code | r2scan+rvv10 | 500 | K2Tl2Ag2Au3Sn9Cl27 | 28.993 | 19 | −164297.03403 | 3.6331 5.9818 | −0.000 | 0.0007 |
| Our DFT code | r2scan+rvv10 | 500 | K4Tl4Ag4Au6Sn18Cl54 | 28.993 | 3 | −328594.08359 | 3.6524 5.9796 | 0.005 | 0.0104 |
| Our DFT code | r2scan+rvv10 (spin) | 500 | K4Tl4Ag4Au6Sn18Cl54 | 28.993 | 3 | −328594.08359 | 3.6524 5.9796 | 0.005 | 0.0104 |
| Our DFT code | r2scan+rvv10 | 500 | K4Tl4Ag4Sn18Au6Cl54 | 28.993 | 3 | −328593.72574 | 3.6936 5.9734 | −0.129 | 0.0070 |
| Our DFT code | r2scan+rvv10 (spin) | 500 | K4Tl4Ag4Sn18Au6Cl54 | 28.993 | 3 | −328593.72574 | 3.6936 5.9734 | −0.129 | 0.0070 |
| Our DFT code | r2scan+rvv10 | 500 | K4Tl4Ag4Sn18Au6Cl54 | 28.993 | 3 | −328593.93999 | 3.7088 5.9728 | 0.011 | 0.0155 |
| Our DFT code | r2scan+rvv10 (spin) | 500 | K4Tl4Ag4Sn18Au6Cl54 | 28.993 | 3 | −328593.93999 | 3.7088 5.9728 | 0.011 | 0.0155 |
| Our DFT code | r2scan+rvv10 | 500 | K2Tl2Ag2Au3Sn9Cl27 | 28.993 | 10 | −164297.03396 | 3.6501 5.9801 | −0.000 | 0.0007 |
| Our DFT code | r2scan+rvv10 | 500 | K2Tl2Ag2Au3Sn9Cl27 | 28.993 | 7 | −164297.03400 | 3.6487 5.9998 |  |  |
| Our DFT code | r2scan+rvv10 | 500 | K2Tl2Ag2Au3Sn9Cl27 | 28.993 | 6 | −164297.03297 | 3.6495 5.9818 | −0.000 | 0.0011 |
| Our DFT code | r2scan+rvv10 | 500 | K4Tl4Ag4Au6Sn18Cl54 | 28.993 | 6 | −328594.08523 | 3.6577 5.9787 | 0.004 | 0.0101 |
| Our DFT code | r2scan+rvv10 | 500 | K4Tl4Ag4Sn18Au6Cl54 | 28.993 | 6 | −328593.94166 | 3.6842 5.9688 | 0.011 | 0.0156 |
| Our DFT code | r2scan+rvv10 | 500 | K4Tl4Ag4Au6Sn18Cl54 | 28.993 | 3 | −328594.06471 | 3.6488 5.9808 | 0.003 | 0.0102 |
| Our DFT code | r2scan+rvv10 | 500 | K4Tl4Ag4Au6Sn18Cl54 | 28.993 | 6 | −328594.06657 | 3.6497 5.9798 | 0.003 | 0.0102 |
| Our DFT code | r2scan+rvv10 | 500 | K4Tl4Ag4Au6Sn18Cl54 | 28.993 | 3 | −328592.70759 | 3.5677 5.7878 | −0.089 | 0.0191 |
| Our DFT code | r2scan+rvv10 (spin) | 500 | K4Tl4Ag4Au6Sn18Cl54 | 28.993 | 3 | −328592.70759 | 3.5677 5.7878 | −0.089 | 0.0191 |
| Our DFT code | r2scan+rvv10 | 500 | K4Tl4Ag4Sn18Au6Cl54 | 28.993 | 3 | −328592.10325 | 3.9005 5.7139 | 0.014 | 0.0068 |
| Our DFT code | r2scan+rvv10 (spin) | 500 | K4Tl4Ag4Sn18Au6Cl54 | 28.993 | 3 | −328592.10325 | 3.9005 5.7139 | 0.014 | 0.0069 |
| Our DFT code | r2scan+rvv10 | 500 | K4Tl4Ag4Au6Sn18Cl54 | 28.993 | 3 | −328592.17817 | 3.8011 5.8441 | −0.090 | 0.0034 |
| Our DFT code | r2scan+rvv10 (spin) | 500 | K4Tl4Ag4Au6Sn18Cl54 | 28.993 | 3 | −328592.17817 | 3.8012 5.8441 | −0.090 | 0.0033 |
| Our DFT code | r2scan+rvv10 (spin) | 500 | K4Tl4Ag4Au6Sn18Cl54 | 28.993 | 3 | −328592.17817 | 3.8012 5.8441 | −0.090 | 0.0034 |
| Our DFT code | r2scan+rvv10 | 500 | K4Tl4Ag4Au6Sn18Cl54 | 28.993 | 6 | −328592.70828 | 3.5773 5.7948 | −0.089 | 0.0191 |
| Our DFT code | r2scan+rvv10 | 500 | K4Tl4Ag4Au6Sn18Cl54 | 28.993 | 3 | −328593.36801 | 3.7707 5.9788 | 0.178 | 0.0082 |
